# Tests for magnetic moments: Rb3SrCaCdCl9

The nominal charges in Rb3SrCaCdCl9 are Rb +1, Sr +2, Ca +2, Cd +2 and Cl -1.

Our DFT code, spin-polarised r²SCAN, polymorph F1 (state F1-1), seeded moments: parallel (some lines and columns)
Crystal: 60 atoms, lattice volume = 1784.036 Å³
Starting moments: Σ|m| = 60 μB on 60 of 60 sites
SCF iter   1: F=-133030.488033 eV  dr2=6.42e1  M=0.000 μB ∫|m|=5.647 μB
SCF iter   2: F=-133051.563874 eV  dr2=2.23e1  M=0.000 μB ∫|m|=4.020 μB
SCF iter   9: F=-133061.097844 eV  dr2=2.46e-4  M=0.000 μB ∫|m|=0.246 μB
SCF iter  17: F=-133061.098989 eV  dr2=2.08e-10  M=0.000 μB ∫|m|=0.000 μB
SCF converged after 17 iterations
Magnetization: 0.0000 μB (260.0000 up, 260.0000 down)
Absolute magnetization: 0.0000 μB (∫|ρ↑−ρ↓|, with the PAW one-centre terms)
E sigma→0 (E₀):  -133061.098989 eV

Our DFT code, spin-polarised r²SCAN, polymorph F1 (state F1-1), seeded moments: opposed 1 (some lines and columns)
Crystal: 60 atoms, lattice volume = 1784.036 Å³
Starting moments: Σ|m| = 60 μB on 60 of 60 sites
SCF iter   1: F=-133029.733744 eV  dr2=6.43e1  M=0.000 μB ∫|m|=6.582 μB
SCF iter   2: F=-133051.212166 eV  dr2=2.24e1  M=0.000 μB ∫|m|=4.833 μB
SCF iter   9: F=-133061.097537 eV  dr2=1.60e-4  M=0.000 μB ∫|m|=0.260 μB
SCF iter  16: F=-133061.098989 eV  dr2=9.26e-10  M=0.000 μB ∫|m|=0.000 μB
SCF converged after 16 iterations
Magnetization: 0.0000 μB (260.0000 up, 260.0000 down)
Absolute magnetization: 0.0001 μB (∫|ρ↑−ρ↓|, with the PAW one-centre terms)
E sigma→0 (E₀):  -133061.098989 eV

Our DFT code, spin-polarised r²SCAN, polymorph F1 (state F1-1), seeded moments: opposed 2 (some lines and columns)
Crystal: 60 atoms, lattice volume = 1784.036 Å³
Starting moments: Σ|m| = 60 μB on 60 of 60 sites
SCF iter   1: F=-133029.839340 eV  dr2=6.43e1  M=0.000 μB ∫|m|=6.223 μB
SCF iter   2: F=-133051.269410 eV  dr2=2.24e1  M=0.000 μB ∫|m|=4.588 μB
SCF iter   9: F=-133061.097591 eV  dr2=1.48e-4  M=0.000 μB ∫|m|=0.255 μB
SCF iter  16: F=-133061.098989 eV  dr2=1.10e-9  M=0.000 μB ∫|m|=0.000 μB
SCF converged after 16 iterations
Magnetization: 0.0000 μB (260.0000 up, 260.0000 down)
Absolute magnetization: 0.0001 μB (∫|ρ↑−ρ↓|, with the PAW one-centre terms)
E sigma→0 (E₀):  -133061.098989 eV

Our DFT code, spin-polarised r²SCAN, polymorph F2 (state F2-1), seeded moments: parallel (some lines and columns)
Crystal: 60 atoms, lattice volume = 1720.476 Å³
Starting moments: Σ|m| = 60 μB on 60 of 60 sites
SCF iter   1: F=-133030.489102 eV  dr2=6.40e1  M=0.000 μB ∫|m|=5.627 μB
SCF iter   2: F=-133051.181750 eV  dr2=2.29e1  M=0.000 μB ∫|m|=3.996 μB
SCF iter   9: F=-133060.853512 eV  dr2=1.53e-4  M=0.000 μB ∫|m|=0.243 μB
SCF iter  16: F=-133060.854599 eV  dr2=8.34e-10  M=0.000 μB ∫|m|=0.000 μB
SCF converged after 16 iterations
Magnetization: 0.0000 μB (260.0000 up, 260.0000 down)
Absolute magnetization: 0.0001 μB (∫|ρ↑−ρ↓|, with the PAW one-centre terms)
E sigma→0 (E₀):  -133060.854599 eV

Our DFT code, spin-polarised r²SCAN, polymorph F2 (state F2-1), seeded moments: opposed 1 (some lines and columns)
Crystal: 60 atoms, lattice volume = 1720.476 Å³
Starting moments: Σ|m| = 60 μB on 60 of 60 sites
SCF iter   1: F=-133029.658914 eV  dr2=6.43e1  M=0.000 μB ∫|m|=6.337 μB
SCF iter   2: F=-133050.875874 eV  dr2=2.29e1  M=0.000 μB ∫|m|=4.680 μB
SCF iter   9: F=-133060.853199 eV  dr2=1.05e-4  M=0.000 μB ∫|m|=0.256 μB
SCF iter  16: F=-133060.854599 eV  dr2=6.22e-10  M=0.000 μB ∫|m|=0.000 μB
SCF converged after 16 iterations
Magnetization: 0.0000 μB (260.0000 up, 260.0000 down)
Absolute magnetization: 0.0001 μB (∫|ρ↑−ρ↓|, with the PAW one-centre terms)
E sigma→0 (E₀):  -133060.854599 eV

Our DFT code, spin-polarised r²SCAN, polymorph F2 (state F2-1), seeded moments: opposed 2 (some lines and columns)
Crystal: 60 atoms, lattice volume = 1720.476 Å³
Starting moments: Σ|m| = 60 μB on 60 of 60 sites
SCF iter   1: F=-133029.558880 eV  dr2=6.44e1  M=0.000 μB ∫|m|=6.445 μB
SCF iter   2: F=-133050.899236 eV  dr2=2.28e1  M=0.000 μB ∫|m|=4.710 μB
SCF iter   9: F=-133060.853227 eV  dr2=8.69e-5  M=0.000 μB ∫|m|=0.256 μB
SCF iter  16: F=-133060.854599 eV  dr2=3.95e-10  M=0.000 μB ∫|m|=0.000 μB
SCF converged after 16 iterations
Magnetization: 0.0000 μB (260.0000 up, 260.0000 down)
Absolute magnetization: 0.0001 μB (∫|ρ↑−ρ↓|, with the PAW one-centre terms)
E sigma→0 (E₀):  -133060.854599 eV

Our DFT code, spin-polarised r²SCAN, polymorph F3 (state F3-1), seeded moments: parallel (some lines and columns)
Crystal: 60 atoms, lattice volume = 1790.938 Å³
Starting moments: Σ|m| = 60 μB on 60 of 60 sites
SCF iter   1: F=-133030.585923 eV  dr2=6.38e1  M=0.000 μB ∫|m|=5.648 μB
SCF iter   2: F=-133051.509368 eV  dr2=2.22e1  M=0.000 μB ∫|m|=4.019 μB
SCF iter   9: F=-133060.971350 eV  dr2=1.95e-4  M=0.000 μB ∫|m|=0.245 μB
SCF iter  17: F=-133060.972472 eV  dr2=1.67e-10  M=0.000 μB ∫|m|=0.000 μB
SCF converged after 17 iterations
Magnetization: 0.0000 μB (260.0000 up, 260.0000 down)
Absolute magnetization: 0.0000 μB (∫|ρ↑−ρ↓|, with the PAW one-centre terms)
E sigma→0 (E₀):  -133060.972472 eV

Our DFT code, spin-polarised r²SCAN, polymorph F3 (state F3-1), seeded moments: opposed 1 (some lines and columns)
Crystal: 60 atoms, lattice volume = 1790.938 Å³
Starting moments: Σ|m| = 60 μB on 60 of 60 sites
SCF iter   1: F=-133029.705170 eV  dr2=6.42e1  M=0.000 μB ∫|m|=6.593 μB
SCF iter   2: F=-133051.185818 eV  dr2=2.23e1  M=0.000 μB ∫|m|=4.821 μB
SCF iter   9: F=-133060.971049 eV  dr2=1.69e-4  M=0.000 μB ∫|m|=0.259 μB
SCF iter  17: F=-133060.972472 eV  dr2=1.57e-10  M=0.000 μB ∫|m|=0.000 μB
SCF converged after 17 iterations
Magnetization: 0.0000 μB (260.0000 up, 260.0000 down)
Absolute magnetization: 0.0000 μB (∫|ρ↑−ρ↓|, with the PAW one-centre terms)
E sigma→0 (E₀):  -133060.972472 eV

Our DFT code, spin-polarised r²SCAN, polymorph F3 (state F3-1), seeded moments: opposed 2 (some lines and columns)
Crystal: 60 atoms, lattice volume = 1790.938 Å³
Starting moments: Σ|m| = 60 μB on 60 of 60 sites
SCF iter   1: F=-133029.849182 eV  dr2=6.40e1  M=0.000 μB ∫|m|=6.464 μB
SCF iter   2: F=-133051.202497 eV  dr2=2.23e1  M=0.000 μB ∫|m|=4.723 μB
SCF iter   9: F=-133060.971055 eV  dr2=1.63e-4  M=0.000 μB ∫|m|=0.258 μB
SCF iter  17: F=-133060.972472 eV  dr2=1.50e-10  M=0.000 μB ∫|m|=0.000 μB
SCF converged after 17 iterations
Magnetization: 0.0000 μB (260.0000 up, 260.0000 down)
Absolute magnetization: 0.0000 μB (∫|ρ↑−ρ↓|, with the PAW one-centre terms)
E sigma→0 (E₀):  -133060.972472 eV

Our DFT code, spin-polarised r²SCAN, polymorph S1094 (state S1087), seeded moments: parallel (some lines and columns)
Crystal: 60 atoms, lattice volume = 1787.518 Å³
Starting moments: Σ|m| = 60 μB on 60 of 60 sites
SCF iter   1: F=-133032.056673 eV  dr2=6.14e1  M=0.000 μB ∫|m|=5.643 μB
SCF iter   2: F=-133051.847239 eV  dr2=2.16e1  M=0.000 μB ∫|m|=4.011 μB
SCF iter   9: F=-133060.863948 eV  dr2=1.88e-4  M=0.000 μB ∫|m|=0.245 μB
SCF iter  17: F=-133060.865065 eV  dr2=1.75e-10  M=0.000 μB ∫|m|=0.000 μB
SCF converged after 17 iterations
Magnetization: 0.0000 μB (260.0000 up, 260.0000 down)
Absolute magnetization: 0.0000 μB (∫|ρ↑−ρ↓|, with the PAW one-centre terms)
E sigma→0 (E₀):  -133060.865065 eV

Our DFT code, spin-polarised r²SCAN, polymorph S1094 (state S1087), seeded moments: opposed 1 (some lines and columns)
Crystal: 60 atoms, lattice volume = 1787.518 Å³
Starting moments: Σ|m| = 60 μB on 60 of 60 sites
SCF iter   1: F=-133031.061345 eV  dr2=6.18e1  M=0.000 μB ∫|m|=6.458 μB
SCF iter   2: F=-133051.564194 eV  dr2=2.16e1  M=0.000 μB ∫|m|=4.743 μB
SCF iter   9: F=-133060.863647 eV  dr2=1.79e-4  M=0.000 μB ∫|m|=0.256 μB
SCF iter  17: F=-133060.865065 eV  dr2=1.71e-10  M=0.000 μB ∫|m|=0.000 μB
SCF converged after 17 iterations
Magnetization: 0.0000 μB (260.0000 up, 260.0000 down)
Absolute magnetization: 0.0000 μB (∫|ρ↑−ρ↓|, with the PAW one-centre terms)
E sigma→0 (E₀):  -133060.865065 eV

Our DFT code, spin-polarised r²SCAN, polymorph S1094 (state S1087), seeded moments: opposed 2 (some lines and columns)
Crystal: 60 atoms, lattice volume = 1787.518 Å³
Starting moments: Σ|m| = 60 μB on 60 of 60 sites
SCF iter   1: F=-133031.170600 eV  dr2=6.17e1  M=0.000 μB ∫|m|=6.296 μB
SCF iter   2: F=-133051.598356 eV  dr2=2.16e1  M=0.000 μB ∫|m|=4.608 μB
SCF iter   9: F=-133060.863674 eV  dr2=1.77e-4  M=0.000 μB ∫|m|=0.254 μB
SCF iter  17: F=-133060.865065 eV  dr2=1.70e-10  M=0.000 μB ∫|m|=0.000 μB
SCF converged after 17 iterations
Magnetization: 0.0000 μB (260.0000 up, 260.0000 down)
Absolute magnetization: 0.0000 μB (∫|ρ↑−ρ↓|, with the PAW one-centre terms)
E sigma→0 (E₀):  -133060.865065 eV

Our DFT code, spin-polarised r²SCAN, polymorph S1102, seeded moments: parallel (some lines and columns)
Crystal: 60 atoms, lattice volume = 1787.311 Å³
Starting moments: Σ|m| = 60 μB on 60 of 60 sites
SCF iter   1: F=-133031.653283 eV  dr2=6.19e1  M=0.000 μB ∫|m|=5.642 μB
SCF iter   2: F=-133051.707636 eV  dr2=2.18e1  M=0.000 μB ∫|m|=4.030 μB
SCF iter   9: F=-133060.807552 eV  dr2=2.26e-4  M=0.000 μB ∫|m|=0.246 μB
SCF iter  17: F=-133060.808686 eV  dr2=2.08e-10  M=0.000 μB ∫|m|=0.000 μB
SCF converged after 17 iterations
Magnetization: 0.0000 μB (260.0000 up, 260.0000 down)
Absolute magnetization: 0.0000 μB (∫|ρ↑−ρ↓|, with the PAW one-centre terms)
E sigma→0 (E₀):  -133060.808686 eV

Our DFT code, spin-polarised r²SCAN, polymorph S1102, seeded moments: opposed 1 (some lines and columns)
Crystal: 60 atoms, lattice volume = 1787.311 Å³
Starting moments: Σ|m| = 60 μB on 60 of 60 sites
SCF iter   1: F=-133030.657263 eV  dr2=6.23e1  M=0.000 μB ∫|m|=6.549 μB
SCF iter   2: F=-133051.417737 eV  dr2=2.17e1  M=0.000 μB ∫|m|=4.788 μB
SCF iter   9: F=-133060.807254 eV  dr2=1.73e-4  M=0.000 μB ∫|m|=0.258 μB
SCF iter  17: F=-133060.808686 eV  dr2=1.80e-10  M=0.000 μB ∫|m|=0.000 μB
SCF converged after 17 iterations
Magnetization: 0.0000 μB (260.0000 up, 260.0000 down)
Absolute magnetization: 0.0000 μB (∫|ρ↑−ρ↓|, with the PAW one-centre terms)
E sigma→0 (E₀):  -133060.808686 eV

Our DFT code, spin-polarised r²SCAN, polymorph S1102, seeded moments: opposed 2 (some lines and columns)
Crystal: 60 atoms, lattice volume = 1787.311 Å³
Starting moments: Σ|m| = 60 μB on 60 of 60 sites
SCF iter   1: F=-133030.829327 eV  dr2=6.22e1  M=0.000 μB ∫|m|=6.271 μB
SCF iter   2: F=-133051.466517 eV  dr2=2.17e1  M=0.000 μB ∫|m|=4.611 μB
SCF iter   9: F=-133060.807304 eV  dr2=1.49e-4  M=0.000 μB ∫|m|=0.255 μB
SCF iter  17: F=-133060.808686 eV  dr2=1.68e-10  M=0.000 μB ∫|m|=0.000 μB
SCF converged after 17 iterations
Magnetization: 0.0000 μB (260.0000 up, 260.0000 down)
Absolute magnetization: 0.0000 μB (∫|ρ↑−ρ↓|, with the PAW one-centre terms)
E sigma→0 (E₀):  -133060.808686 eV

Our DFT code, spin-polarised r²SCAN, polymorph S1112, seeded moments: parallel (some lines and columns)
Crystal: 60 atoms, lattice volume = 1792.739 Å³
Starting moments: Σ|m| = 60 μB on 60 of 60 sites
SCF iter   1: F=-133032.148199 eV  dr2=6.11e1  M=0.000 μB ∫|m|=5.644 μB
SCF iter   2: F=-133051.833710 eV  dr2=2.15e1  M=0.000 μB ∫|m|=4.031 μB
SCF iter   9: F=-133060.805363 eV  dr2=2.14e-4  M=0.000 μB ∫|m|=0.246 μB
SCF iter  17: F=-133060.806495 eV  dr2=1.77e-10  M=0.000 μB ∫|m|=0.000 μB
SCF converged after 17 iterations
Magnetization: 0.0000 μB (260.0000 up, 260.0000 down)
Absolute magnetization: 0.0000 μB (∫|ρ↑−ρ↓|, with the PAW one-centre terms)
E sigma→0 (E₀):  -133060.806495 eV

Our DFT code, spin-polarised r²SCAN, polymorph S1112, seeded moments: opposed 1 (some lines and columns)
Crystal: 60 atoms, lattice volume = 1792.739 Å³
Starting moments: Σ|m| = 60 μB on 60 of 60 sites
SCF iter   1: F=-133031.182204 eV  dr2=6.16e1  M=0.000 μB ∫|m|=6.470 μB
SCF iter   2: F=-133051.558493 eV  dr2=2.15e1  M=0.000 μB ∫|m|=4.745 μB
SCF iter   9: F=-133060.805087 eV  dr2=1.45e-4  M=0.000 μB ∫|m|=0.257 μB
SCF iter  17: F=-133060.806495 eV  dr2=1.47e-10  M=0.000 μB ∫|m|=0.000 μB
SCF converged after 17 iterations
Magnetization: 0.0000 μB (260.0000 up, 260.0000 down)
Absolute magnetization: 0.0000 μB (∫|ρ↑−ρ↓|, with the PAW one-centre terms)
E sigma→0 (E₀):  -133060.806495 eV

Our DFT code, spin-polarised r²SCAN, polymorph S1112, seeded moments: opposed 2 (some lines and columns)
Crystal: 60 atoms, lattice volume = 1792.739 Å³
Starting moments: Σ|m| = 60 μB on 60 of 60 sites
SCF iter   1: F=-133031.258266 eV  dr2=6.15e1  M=0.000 μB ∫|m|=6.310 μB
SCF iter   2: F=-133051.600908 eV  dr2=2.15e1  M=0.000 μB ∫|m|=4.621 μB
SCF iter   9: F=-133060.805101 eV  dr2=1.61e-4  M=0.000 μB ∫|m|=0.256 μB
SCF iter  17: F=-133060.806495 eV  dr2=1.56e-10  M=0.000 μB ∫|m|=0.000 μB
SCF converged after 17 iterations
Magnetization: 0.0000 μB (260.0000 up, 260.0000 down)
Absolute magnetization: 0.0000 μB (∫|ρ↑−ρ↓|, with the PAW one-centre terms)
E sigma→0 (E₀):  -133060.806495 eV

Our DFT code, spin-polarised r²SCAN, polymorph S1114, seeded moments: parallel (some lines and columns)
Crystal: 60 atoms, lattice volume = 1791.987 Å³
Starting moments: Σ|m| = 60 μB on 60 of 60 sites
SCF iter   1: F=-133031.877735 eV  dr2=6.16e1  M=0.000 μB ∫|m|=5.648 μB
SCF iter   2: F=-133051.717161 eV  dr2=2.17e1  M=0.000 μB ∫|m|=4.015 μB
SCF iter   9: F=-133060.805622 eV  dr2=1.80e-4  M=0.000 μB ∫|m|=0.245 μB
SCF iter  17: F=-133060.806733 eV  dr2=1.74e-10  M=0.000 μB ∫|m|=0.000 μB
SCF converged after 17 iterations
Magnetization: 0.0000 μB (260.0000 up, 260.0000 down)
Absolute magnetization: 0.0000 μB (∫|ρ↑−ρ↓|, with the PAW one-centre terms)
E sigma→0 (E₀):  -133060.806733 eV

Our DFT code, spin-polarised r²SCAN, polymorph S1114, seeded moments: opposed 1 (some lines and columns)
Crystal: 60 atoms, lattice volume = 1791.987 Å³
Starting moments: Σ|m| = 60 μB on 60 of 60 sites
SCF iter   1: F=-133030.790315 eV  dr2=6.21e1  M=0.000 μB ∫|m|=6.745 μB
SCF iter   2: F=-133051.401448 eV  dr2=2.17e1  M=0.000 μB ∫|m|=4.924 μB
SCF iter   9: F=-133060.805259 eV  dr2=1.91e-4  M=0.000 μB ∫|m|=0.261 μB
SCF iter  17: F=-133060.806733 eV  dr2=2.46e-10  M=0.000 μB ∫|m|=0.000 μB
SCF converged after 17 iterations
Magnetization: 0.0000 μB (260.0000 up, 260.0000 down)
Absolute magnetization: 0.0000 μB (∫|ρ↑−ρ↓|, with the PAW one-centre terms)
E sigma→0 (E₀):  -133060.806733 eV

Our DFT code, spin-polarised r²SCAN, polymorph S1114, seeded moments: opposed 2 (some lines and columns)
Crystal: 60 atoms, lattice volume = 1791.987 Å³
Starting moments: Σ|m| = 60 μB on 60 of 60 sites
SCF iter   1: F=-133031.088668 eV  dr2=6.19e1  M=0.000 μB ∫|m|=6.215 μB
SCF iter   2: F=-133051.485686 eV  dr2=2.17e1  M=0.000 μB ∫|m|=4.558 μB
SCF iter   9: F=-133060.805373 eV  dr2=1.27e-4  M=0.000 μB ∫|m|=0.254 μB
SCF iter  17: F=-133060.806733 eV  dr2=1.72e-10  M=0.000 μB ∫|m|=0.000 μB
SCF converged after 17 iterations
Magnetization: 0.0000 μB (260.0000 up, 260.0000 down)
Absolute magnetization: 0.0000 μB (∫|ρ↑−ρ↓|, with the PAW one-centre terms)
E sigma→0 (E₀):  -133060.806733 eV

Our DFT code, spin-polarised r²SCAN, polymorph S1117 (state S1105), seeded moments: parallel (some lines and columns)
Crystal: 60 atoms, lattice volume = 1792.643 Å³
Starting moments: Σ|m| = 60 μB on 60 of 60 sites
SCF iter   1: F=-133032.059201 eV  dr2=6.14e1  M=0.000 μB ∫|m|=5.638 μB
SCF iter   2: F=-133051.807126 eV  dr2=2.17e1  M=0.000 μB ∫|m|=4.016 μB
SCF iter   9: F=-133060.815850 eV  dr2=2.22e-4  M=0.000 μB ∫|m|=0.246 μB
SCF iter  17: F=-133060.816980 eV  dr2=2.11e-10  M=0.000 μB ∫|m|=0.000 μB
SCF converged after 17 iterations
Magnetization: 0.0000 μB (260.0000 up, 260.0000 down)
Absolute magnetization: 0.0000 μB (∫|ρ↑−ρ↓|, with the PAW one-centre terms)
E sigma→0 (E₀):  -133060.816980 eV

Our DFT code, spin-polarised r²SCAN, polymorph S1117 (state S1105), seeded moments: opposed 1 (some lines and columns)
Crystal: 60 atoms, lattice volume = 1792.643 Å³
Starting moments: Σ|m| = 60 μB on 60 of 60 sites
SCF iter   1: F=-133031.055907 eV  dr2=6.18e1  M=0.000 μB ∫|m|=6.574 μB
SCF iter   2: F=-133051.497386 eV  dr2=2.16e1  M=0.000 μB ∫|m|=4.829 μB
SCF iter   9: F=-133060.815542 eV  dr2=1.58e-4  M=0.000 μB ∫|m|=0.259 μB
SCF iter  17: F=-133060.816980 eV  dr2=2.04e-10  M=0.000 μB ∫|m|=0.000 μB
SCF converged after 17 iterations
Magnetization: 0.0000 μB (260.0000 up, 260.0000 down)
Absolute magnetization: 0.0000 μB (∫|ρ↑−ρ↓|, with the PAW one-centre terms)
E sigma→0 (E₀):  -133060.816980 eV

Our DFT code, spin-polarised r²SCAN, polymorph S1117 (state S1105), seeded moments: opposed 2 (some lines and columns)
Crystal: 60 atoms, lattice volume = 1792.643 Å³
Starting moments: Σ|m| = 60 μB on 60 of 60 sites
SCF iter   1: F=-133031.251017 eV  dr2=6.17e1  M=0.000 μB ∫|m|=6.176 μB
SCF iter   2: F=-133051.551945 eV  dr2=2.16e1  M=0.000 μB ∫|m|=4.564 μB
SCF iter   9: F=-133060.815593 eV  dr2=1.54e-4  M=0.000 μB ∫|m|=0.254 μB
SCF iter  17: F=-133060.816980 eV  dr2=2.05e-10  M=0.000 μB ∫|m|=0.000 μB
SCF converged after 17 iterations
Magnetization: 0.0000 μB (260.0000 up, 260.0000 down)
Absolute magnetization: 0.0000 μB (∫|ρ↑−ρ↓|, with the PAW one-centre terms)
E sigma→0 (E₀):  -133060.816980 eV

Our DFT code, spin-polarised r²SCAN, polymorph S891, seeded moments: parallel (some lines and columns)
Crystal: 60 atoms, lattice volume = 1703.237 Å³
Starting moments: Σ|m| = 60 μB on 60 of 60 sites
SCF iter   1: F=-133025.799005 eV  dr2=7.09e1  M=0.000 μB ∫|m|=5.614 μB
SCF iter   2: F=-133050.383025 eV  dr2=2.40e1  M=0.000 μB ∫|m|=3.988 μB
SCF iter   9: F=-133060.674147 eV  dr2=4.07e-4  M=0.000 μB ∫|m|=0.248 μB
SCF iter  17: F=-133060.675375 eV  dr2=2.43e-10  M=0.000 μB ∫|m|=0.000 μB
SCF converged after 17 iterations
Magnetization: 0.0000 μB (260.0000 up, 260.0000 down)
Absolute magnetization: 0.0000 μB (∫|ρ↑−ρ↓|, with the PAW one-centre terms)
E sigma→0 (E₀):  -133060.675375 eV

Our DFT code, spin-polarised r²SCAN, polymorph S891, seeded moments: opposed 1 (some lines and columns)
Crystal: 60 atoms, lattice volume = 1703.237 Å³
Starting moments: Σ|m| = 60 μB on 60 of 60 sites
SCF iter   1: F=-133024.914736 eV  dr2=7.11e1  M=0.000 μB ∫|m|=6.701 μB
SCF iter   2: F=-133050.024301 eV  dr2=2.41e1  M=0.000 μB ∫|m|=4.852 μB
SCF iter   9: F=-133060.673766 eV  dr2=3.48e-4  M=0.000 μB ∫|m|=0.267 μB
SCF iter  17: F=-133060.675375 eV  dr2=2.08e-10  M=0.000 μB ∫|m|=0.000 μB
SCF converged after 17 iterations
Magnetization: 0.0000 μB (260.0000 up, 260.0000 down)
Absolute magnetization: 0.0000 μB (∫|ρ↑−ρ↓|, with the PAW one-centre terms)
E sigma→0 (E₀):  -133060.675375 eV

Our DFT code, spin-polarised r²SCAN, polymorph S891, seeded moments: opposed 2 (some lines and columns)
Crystal: 60 atoms, lattice volume = 1703.237 Å³
Starting moments: Σ|m| = 60 μB on 60 of 60 sites
SCF iter   1: F=-133025.076386 eV  dr2=7.11e1  M=0.000 μB ∫|m|=6.254 μB
SCF iter   2: F=-133050.097809 eV  dr2=2.40e1  M=0.000 μB ∫|m|=4.587 μB
SCF iter   9: F=-133060.673816 eV  dr2=3.55e-4  M=0.000 μB ∫|m|=0.262 μB
SCF iter  17: F=-133060.675375 eV  dr2=2.14e-10  M=0.000 μB ∫|m|=0.000 μB
SCF converged after 17 iterations
Magnetization: 0.0000 μB (260.0000 up, 260.0000 down)
Absolute magnetization: 0.0000 μB (∫|ρ↑−ρ↓|, with the PAW one-centre terms)
E sigma→0 (E₀):  -133060.675375 eV
